# More states and competing phases in DFT: RbMgAuBr4

DFT here is VASP in r²SCAN+rVV10.

S20, as DFT relaxed it:
P1; a 6.751, b 9.790, c 25.631, α 95.7, β 91.4, γ 90.2
Rb 0.498 0.226 0.143
Rb 0.541 0.186 0.358
Rb 0.779 0.730 0.353
Rb 0.710 0.772 0.137
Rb 0.998 0.226 0.643
Rb 0.041 0.185 0.858
Rb 0.279 0.730 0.853
Rb 0.211 0.772 0.637
Mg 0.137 0.407 0.020
Mg 0.135 0.041 0.469
Mg 0.115 0.545 0.478
Mg 0.125 0.914 0.028
Mg 0.637 0.408 0.520
Mg 0.635 0.041 0.969
Mg 0.614 0.545 0.978
Mg 0.625 0.915 0.528
Au 0.407 0.581 0.250
Au 0.072 0.546 0.179
Au 0.883 0.075 0.251
Au 0.178 0.408 0.315
Au 0.907 0.581 0.750
Au 0.573 0.546 0.679
Au 0.383 0.075 0.751
Au 0.678 0.407 0.815
Br 0.995 0.354 0.115
Br 0.012 0.057 0.375
Br 0.251 0.596 0.382
Br 0.247 0.905 0.122
Br 0.176 0.217 0.246
Br 0.692 0.435 0.257
Br 0.592 0.935 0.254
Br 0.126 0.743 0.245
Br 0.307 0.155 0.015
Br 0.305 0.306 0.472
Br 0.952 0.801 0.482
Br 0.948 0.648 0.025
Br 0.792 0.447 0.430
Br 0.795 0.030 0.063
Br 0.459 0.508 0.069
Br 0.463 0.923 0.434
Br 0.495 0.354 0.615
Br 0.512 0.056 0.875
Br 0.751 0.595 0.882
Br 0.748 0.905 0.622
Br 0.676 0.216 0.746
Br 0.192 0.434 0.757
Br 0.093 0.935 0.754
Br 0.626 0.743 0.745
Br 0.807 0.155 0.515
Br 0.805 0.305 0.972
Br 0.451 0.800 0.982
Br 0.448 0.648 0.525
Br 0.292 0.446 0.930
Br 0.295 0.031 0.563
Br 0.959 0.509 0.569
Br 0.963 0.922 0.934
Rb has 7 to 9 Br at 3.37–3.93 Å; Mg has 6 Br at 2.53–2.86 Å; Au has 2 Br at 2.40–2.49 Å.

The relaxation of S20 on the coarser k-mesh, printed by the script:
step    energy/eV  volume/Å³  force/(eV/Å)  pressure/GPa  cycles
   1  -1046.28964   1671.087        0.4099         0.525      12
   2  -1046.27859    1704.72        0.4078         0.187      25
   3  -1046.35631    1681.17         0.016         0.119      38
   4  -1046.35405   1691.488        0.0204        -0.102      20
   5  -1046.35702   1685.308        0.0063        -0.017      22

VASP's OSZICAR for S20, on the final 4×3×1 k-mesh:
       N       E                     dE             d eps       ncg     rms          rms(c)
DAV:   1     0.534456261837E+04    0.53446E+04   -0.22504E+05  4725   0.165E+03
DAV:   2     0.199256861122E+03   -0.51453E+04   -0.47685E+04  5865   0.521E+02
DAV:   3    -0.105774269034E+04   -0.12570E+04   -0.12155E+04  7875   0.363E+02
DAV:   4    -0.120027932699E+04   -0.14254E+03   -0.13987E+03  7575   0.184E+02
DAV:   5    -0.121901877796E+04   -0.18739E+02   -0.18627E+02  7575   0.449E+01
DAV:   6    -0.122161462015E+04   -0.25958E+01   -0.25930E+01  7725   0.159E+01    0.779E+01
DAV:   7    -0.105831105079E+04    0.16330E+03   -0.39311E+01  6885   0.313E+01    0.433E+01
DAV:   8    -0.105232232568E+04    0.59887E+01   -0.10357E+01  8310   0.131E+01    0.389E+01
DAV:   9    -0.104971605103E+04    0.26063E+01   -0.38709E+00  8190   0.894E+00    0.369E+01
DAV:  10    -0.104912948146E+04    0.58657E+00   -0.73149E-01  8250   0.367E+00    0.375E+01
DAV:  11    -0.104877601297E+04    0.35347E+00   -0.14702E-01  7665   0.152E+00    0.329E+01
DAV:  12    -0.104605602631E+04    0.27200E+01   -0.71647E+00  7455   0.145E+01    0.164E+01
DAV:  13    -0.104641536159E+04   -0.35934E+00   -0.46972E+00  7515   0.617E+00    0.262E+01
DAV:  14    -0.104663902950E+04   -0.22367E+00   -0.59479E-01  8085   0.420E+00    0.337E+01
DAV:  15    -0.104647542705E+04    0.16360E+00   -0.18614E-01  6810   0.426E+00    0.268E+01
DAV:  16    -0.104640210112E+04    0.73326E-01   -0.28687E-01  6735   0.152E+00    0.162E+01
DAV:  17    -0.104641836738E+04   -0.16266E-01   -0.68383E-02  8070   0.111E+00    0.880E+00
DAV:  18    -0.104640693314E+04    0.11434E-01   -0.10696E-02  7725   0.109E+00    0.758E+00
DAV:  19    -0.104639568044E+04    0.11253E-01   -0.22670E-02  7650   0.968E-01    0.385E+00
DAV:  20    -0.104640403476E+04   -0.83543E-02   -0.17255E-02  8100   0.132E+00    0.230E+00
DAV:  21    -0.104640148510E+04    0.25497E-02   -0.59851E-03  6915   0.388E-01    0.145E+00
DAV:  22    -0.104639938765E+04    0.20974E-02   -0.13127E-03  7920   0.164E-01    0.108E+00
DAV:  23    -0.104639616396E+04    0.32237E-02   -0.22218E-03  7845   0.364E-01    0.106E+00
DAV:  24    -0.104639382332E+04    0.23406E-02   -0.40586E-03  7755   0.430E-01    0.361E-01
DAV:  25    -0.104639384729E+04   -0.23973E-04   -0.19144E-03  6810   0.168E-01    0.448E-01
DAV:  26    -0.104639367666E+04    0.17063E-03   -0.20422E-04  6645   0.580E-02    0.432E-01
DAV:  27    -0.104639314468E+04    0.53197E-03   -0.26921E-04  7095   0.132E-01    0.341E-01
DAV:  28    -0.104639209708E+04    0.10476E-02   -0.23872E-03  7785   0.313E-01    0.126E-01
DAV:  29    -0.104639219113E+04   -0.94047E-04   -0.51937E-04  6420   0.749E-02    0.155E-01
DAV:  30    -0.104639217370E+04    0.17426E-04   -0.19625E-05  3315   0.262E-02    0.205E-01
DAV:  31    -0.104639210286E+04    0.70844E-04   -0.16180E-04  5460   0.751E-02    0.179E-01
DAV:  32    -0.104639208689E+04    0.15967E-04   -0.26052E-04  6135   0.993E-02    0.764E-02
DAV:  33    -0.104639208626E+04    0.62605E-06   -0.57710E-05  3150   0.472E-02
   1 F= -.10463921E+04 E0= -.10463921E+04  d E =-.105772E-22

S21, as DFT relaxed it:
P1; a 9.807, b 13.148, c 13.514, α 89.9, β 89.9, γ 75.1
Rb 0.397 0.333 0.911
Rb 0.584 0.709 0.728
Rb 0.071 0.707 0.593
Rb 0.921 0.300 0.343
Rb 0.398 0.292 0.486
Rb 0.564 0.715 0.177
Rb 0.029 0.713 0.085
Rb 0.921 0.304 0.832
Mg 0.291 0.057 0.657
Mg 0.677 0.957 0.906
Mg 0.175 0.958 0.912
Mg 0.794 0.051 0.664
Mg 0.293 0.053 0.150
Mg 0.676 0.963 0.403
Mg 0.183 0.957 0.415
Mg 0.786 0.061 0.164
Au 0.151 0.365 0.115
Au 0.741 0.511 0.532
Au 0.600 0.381 0.649
Au 0.386 0.635 0.903
Au 0.227 0.493 0.286
Au 0.803 0.643 0.367
Au 0.585 0.383 0.134
Au 0.378 0.630 0.385
Br 0.261 0.246 0.715
Br 0.703 0.772 0.969
Br 0.168 0.759 0.852
Br 0.801 0.241 0.593
Br 0.385 0.514 0.683
Br 0.612 0.511 0.931
Br 0.891 0.526 0.672
Br 0.056 0.473 0.973
Br 0.554 0.048 0.570
Br 0.418 0.956 0.819
Br 0.915 0.973 0.999
Br 0.052 0.043 0.747
Br 0.310 0.867 0.574
Br 0.667 0.142 0.821
Br 0.169 0.142 0.989
Br 0.811 0.870 0.742
Br 0.272 0.238 0.239
Br 0.702 0.775 0.491
Br 0.171 0.769 0.343
Br 0.803 0.253 0.100
Br 0.369 0.526 0.144
Br 0.582 0.478 0.401
Br 0.871 0.538 0.217
Br 0.106 0.478 0.441
Br 0.545 0.067 0.067
Br 0.422 0.953 0.315
Br 0.920 0.965 0.496
Br 0.051 0.047 0.248
Br 0.292 0.871 0.073
Br 0.661 0.150 0.325
Br 0.167 0.137 0.490
Br 0.798 0.877 0.242
Rb has 6 to 9 Br at 3.23–3.94 Å; Mg has 6 Br at 2.53–2.81 Å; Au has 2 Br at 2.41–2.48 Å.

The relaxation of S21 on the coarser k-mesh, printed by the script:
step    energy/eV  volume/Å³  force/(eV/Å)  pressure/GPa  cycles
   1  -1046.32037    1670.24        0.2596         0.529      13
   2  -1046.31186   1703.856         0.256         0.153      39
   3  -1046.38914   1683.476        0.0236         0.023      30

VASP's OSZICAR for S21, on the final 3×2×2 k-mesh:
       N       E                     dE             d eps       ncg     rms          rms(c)
DAV:   1    -0.104645902864E+04   -0.10465E+04   -0.10763E+01  6645   0.181E+01    0.177E+01
DAV:   2    -0.104653120593E+04   -0.72177E-01   -0.22190E+00  8070   0.537E+00    0.149E+01
DAV:   3    -0.104641308623E+04    0.11812E+00   -0.33792E-01  9075   0.348E+00    0.255E+00
DAV:   4    -0.104642722227E+04   -0.14136E-01   -0.24949E-01  8025   0.124E+00    0.125E+00
DAV:   5    -0.104642087525E+04    0.63470E-02   -0.46077E-02  9420   0.111E+00    0.204E+00
DAV:   6    -0.104642119520E+04   -0.31995E-03   -0.85895E-03  9495   0.571E-01    0.111E+00
DAV:   7    -0.104642026871E+04    0.92650E-03   -0.31854E-03  9405   0.290E-01    0.398E-01
DAV:   8    -0.104641926949E+04    0.99921E-03   -0.16465E-03  7995   0.215E-01    0.424E-01
DAV:   9    -0.104641920308E+04    0.66412E-04   -0.98319E-04  9150   0.164E-01    0.187E-01
DAV:  10    -0.104641917181E+04    0.31269E-04   -0.19276E-04  7530   0.593E-02    0.107E-01
DAV:  11    -0.104641915775E+04    0.14063E-04   -0.44298E-05  4980   0.344E-02
   1 F= -.10464192E+04 E0= -.10464192E+04  d E =-.503482E-48

S22, as DFT relaxed it:
P1; a 6.873, b 14.158, c 18.036, α 73.4, β 87.7, γ 87.3
Rb 0.164 0.458 0.245
Rb 0.577 0.801 0.488
Rb 0.828 0.077 0.221
Rb 0.395 0.713 0.989
Rb 0.245 0.949 0.743
Rb 0.661 0.324 0.979
Rb 0.900 0.589 0.715
Rb 0.391 0.206 0.506
Mg 0.794 0.022 0.934
Mg 0.286 0.262 0.792
Mg 0.258 0.513 0.543
Mg 0.765 0.274 0.687
Mg 0.782 0.510 0.436
Mg 0.279 0.755 0.288
Mg 0.263 0.013 0.042
Mg 0.763 0.770 0.184
Au 0.204 0.425 0.977
Au 0.911 0.787 0.847
Au 0.837 0.098 0.504
Au 0.955 0.897 0.603
Au 0.172 0.010 0.365
Au 0.897 0.264 0.362
Au 0.850 0.613 0.990
Au 0.143 0.253 0.124
Br 0.653 0.910 0.855
Br 0.083 0.374 0.871
Br 0.265 0.963 0.548
Br 0.959 0.161 0.605
Br 0.378 0.469 0.076
Br 0.370 0.613 0.627
Br 0.668 0.048 0.406
Br 0.200 0.695 0.821
Br 0.963 0.149 0.807
Br 0.454 0.133 0.919
Br 0.090 0.375 0.669
Br 0.597 0.393 0.558
Br 0.919 0.612 0.519
Br 0.460 0.661 0.197
Br 0.124 0.919 0.952
Br 0.583 0.863 0.276
Br 0.643 0.395 0.351
Br 0.107 0.837 0.392
Br 0.398 0.125 0.126
Br 0.966 0.663 0.098
Br 0.670 0.820 0.670
Br 0.851 0.343 0.149
Br 0.681 0.567 0.891
Br 0.210 0.187 0.332
Br 0.951 0.647 0.304
Br 0.446 0.616 0.411
Br 0.088 0.882 0.171
Br 0.602 0.904 0.060
Br 0.935 0.117 0.024
Br 0.468 0.161 0.705
Br 0.114 0.412 0.451
Br 0.587 0.371 0.775
Rb has 7 to 9 Br at 3.30–4.00 Å; Mg has 6 Br at 2.50–2.86 Å; Au has 2 Br at 2.40–2.48 Å.

The relaxation of S22 on the coarser k-mesh, printed by the script:
step    energy/eV  volume/Å³  force/(eV/Å)  pressure/GPa  cycles
   1  -1046.22257   1663.638        0.2484         0.533      13
   2  -1046.21543   1697.125         0.237         0.195      28
   3  -1046.29538    1678.56        0.0645         0.024      30
   4  -1046.29787   1679.506         0.038        -0.027      53

VASP's OSZICAR for S22, on the final 4×2×2 k-mesh:
       N       E                     dE             d eps       ncg     rms          rms(c)
DAV:   1    -0.104654682440E+04   -0.10465E+04   -0.12145E+01 11064   0.262E+01    0.316E+01
DAV:   2    -0.104654722405E+04   -0.39965E-03   -0.30522E+00 11352   0.674E+00    0.247E+01
DAV:   3    -0.104632400252E+04    0.22322E+00   -0.92724E-01 13248   0.806E+00    0.943E+00
DAV:   4    -0.104635062273E+04   -0.26620E-01   -0.59341E-01 11544   0.357E+00    0.251E+00
DAV:   5    -0.104634317745E+04    0.74453E-02   -0.11870E-01 14292   0.119E+00    0.385E+00
DAV:   6    -0.104634189481E+04    0.12826E-02   -0.18103E-02 14172   0.895E-01    0.230E+00
DAV:   7    -0.104633704401E+04    0.48508E-02   -0.75288E-03 13548   0.415E-01    0.444E-01
DAV:   8    -0.104633509464E+04    0.19494E-02   -0.40693E-03 12768   0.343E-01    0.111E+00
DAV:   9    -0.104633443856E+04    0.65608E-03   -0.21178E-03 13416   0.178E-01    0.926E-01
DAV:  10    -0.104633432044E+04    0.11812E-03   -0.35861E-04 12696   0.784E-02    0.305E-01
DAV:  11    -0.104633410221E+04    0.21822E-03   -0.72511E-04 11916   0.163E-01    0.215E-01
DAV:  12    -0.104633411591E+04   -0.13700E-04   -0.19443E-04 10416   0.527E-02    0.991E-02
DAV:  13    -0.104633410666E+04    0.92520E-05   -0.15545E-05  6324   0.630E-02
   1 F= -.10463341E+04 E0= -.10463341E+04  d E =-.572922E-49

S23, as DFT relaxed it:
P1; a 6.799, b 14.211, c 18.209, α 73.1, β 89.6, γ 89.2
Rb 0.135 0.442 0.241
Rb 0.627 0.319 0.964
Rb 0.910 0.538 0.747
Rb 0.299 0.682 0.988
Rb 0.118 0.938 0.758
Rb 0.621 0.798 0.475
Rb 0.836 0.064 0.229
Rb 0.333 0.196 0.498
Mg 0.738 0.502 0.433
Mg 0.245 0.251 0.795
Mg 0.218 0.492 0.539
Mg 0.715 0.759 0.187
Mg 0.749 0.006 0.935
Mg 0.236 0.747 0.292
Mg 0.230 0.997 0.040
Mg 0.724 0.255 0.684
Au 0.745 0.744 0.875
Au 0.837 0.267 0.351
Au 0.650 0.534 0.095
Au 0.125 0.732 0.617
Au 0.181 0.907 0.484
Au 0.572 0.752 0.723
Au 0.779 0.092 0.496
Au 0.155 0.226 0.123
Br 0.586 0.394 0.346
Br 0.119 0.346 0.884
Br 0.373 0.602 0.621
Br 0.897 0.651 0.108
Br 0.374 0.439 0.076
Br 0.868 0.324 0.132
Br 0.865 0.577 0.920
Br 0.283 0.688 0.800
Br 0.904 0.639 0.311
Br 0.420 0.112 0.917
Br 0.059 0.360 0.665
Br 0.553 0.879 0.054
Br 0.904 0.099 0.023
Br 0.399 0.653 0.204
Br 0.069 0.898 0.955
Br 0.566 0.359 0.766
Br 0.616 0.912 0.836
Br 0.055 0.860 0.376
Br 0.403 0.100 0.123
Br 0.907 0.138 0.605
Br 0.339 0.951 0.588
Br 0.839 0.833 0.638
Br 0.606 0.044 0.397
Br 0.128 0.173 0.336
Br 0.918 0.138 0.807
Br 0.403 0.613 0.416
Br 0.046 0.869 0.172
Br 0.554 0.382 0.554
Br 0.889 0.593 0.526
Br 0.411 0.149 0.705
Br 0.064 0.401 0.449
Br 0.547 0.856 0.274
Rb has 7 to 9 Br at 3.31–3.90 Å; Mg has 6 Br at 2.54–2.85 Å; Au has 2 Br at 2.41–2.49 Å.

The relaxation of S23 on the coarser k-mesh, printed by the script:
step    energy/eV  volume/Å³  force/(eV/Å)  pressure/GPa  cycles
   1  -1046.21435   1670.032        0.2497         0.531      12
   2  -1046.20393   1703.649         0.249         0.153      17
   3  -1046.28754   1682.274        0.0704         0.008      22
   4  -1046.28901    1682.84        0.0394        -0.028      31

VASP's OSZICAR for S23, on the final 4×2×2 k-mesh:
       N       E                     dE             d eps       ncg     rms          rms(c)
DAV:   1    -0.104643125389E+04   -0.10464E+04   -0.11600E+01 10692   0.229E+01    0.392E+01
DAV:   2    -0.104647901346E+04   -0.47760E-01   -0.26394E+00 11916   0.524E+00    0.292E+01
DAV:   3    -0.104632113201E+04    0.15788E+00   -0.80963E-01 13344   0.659E+00    0.225E+01
DAV:   4    -0.104632647814E+04   -0.53461E-02   -0.51621E-01 11472   0.329E+00    0.172E+00
DAV:   5    -0.104632192519E+04    0.45530E-02   -0.12926E-01 14280   0.124E+00    0.508E+00
DAV:   6    -0.104632130000E+04    0.62519E-03   -0.20776E-02 13956   0.896E-01    0.284E+00
DAV:   7    -0.104631995054E+04    0.13495E-02   -0.88648E-03 14076   0.510E-01    0.508E-01
DAV:   8    -0.104631870276E+04    0.12478E-02   -0.28380E-03 12576   0.355E-01    0.751E-01
DAV:   9    -0.104631782326E+04    0.87950E-03   -0.17449E-03 11892   0.152E-01    0.162E+00
DAV:  10    -0.104631776732E+04    0.55940E-04   -0.69414E-04 13296   0.885E-02    0.945E-01
DAV:  11    -0.104631773037E+04    0.36957E-04   -0.51415E-04 11736   0.812E-02    0.188E-01
DAV:  12    -0.104631774702E+04   -0.16656E-04   -0.82284E-05  7416   0.364E-02
   1 F= -.10463177E+04 E0= -.10463177E+04  d E =-.882704E-67

S26, as DFT relaxed it:
P1; a 6.781, b 14.182, c 18.184, α 106.7, β 90.6, γ 90.3
Rb 0.882 0.570 0.253
Rb 0.370 0.690 0.973
Rb 0.117 0.444 0.720
Rb 0.628 0.298 0.988
Rb 0.861 0.064 0.773
Rb 0.362 0.196 0.461
Rb 0.217 0.919 0.226
Rb 0.596 0.796 0.483
Mg 0.260 0.505 0.425
Mg 0.761 0.757 0.789
Mg 0.780 0.508 0.534
Mg 0.263 0.242 0.180
Mg 0.267 0.001 0.931
Mg 0.743 0.257 0.285
Mg 0.787 0.002 0.039
Mg 0.287 0.744 0.686
Au 0.813 0.587 0.977
Au 0.999 0.004 0.490
Au 0.173 0.406 0.997
Au 0.712 0.239 0.605
Au 0.787 0.995 0.349
Au 0.522 0.253 0.750
Au 0.219 0.012 0.630
Au 0.880 0.761 0.114
Br 0.386 0.604 0.340
Br 0.937 0.640 0.869
Br 0.639 0.413 0.633
Br 0.064 0.358 0.108
Br 0.642 0.540 0.077
Br 0.167 0.671 0.138
Br 0.321 0.440 0.888
Br 0.826 0.315 0.820
Br 0.077 0.362 0.305
Br 0.600 0.886 0.912
Br 0.949 0.638 0.666
Br 0.450 0.113 0.057
Br 0.111 0.901 0.018
Br 0.577 0.351 0.198
Br 0.944 0.108 0.961
Br 0.448 0.645 0.771
Br 0.383 0.101 0.842
Br 0.871 0.170 0.392
Br 0.627 0.884 0.113
Br 0.140 0.837 0.588
Br 0.714 0.059 0.575
Br 0.230 0.192 0.667
Br 0.294 0.949 0.416
Br 0.712 0.822 0.304
Br 0.095 0.862 0.805
Br 0.582 0.390 0.414
Br 0.942 0.126 0.173
Br 0.446 0.612 0.557
Br 0.097 0.403 0.518
Br 0.605 0.851 0.697
Br 0.933 0.610 0.452
Br 0.431 0.145 0.269
Rb has 7 to 9 Br at 3.33–4.10 Å; Mg has 6 Br at 2.52–2.81 Å; Au has 2 Br at 2.41–2.48 Å.

The relaxation of S26 on the coarser k-mesh, printed by the script:
step    energy/eV  volume/Å³  force/(eV/Å)  pressure/GPa  cycles
   1   -1046.2428    1664.02        0.2543         0.552      13
   2  -1046.23581   1697.516        0.2547         0.208      16
   3  -1046.31943   1678.338        0.0419        -0.013      25
   4  -1046.32026   1675.248        0.0202         0.047      26

VASP's OSZICAR for S26, on the final 4×2×2 k-mesh:
       N       E                     dE             d eps       ncg     rms          rms(c)
DAV:   1    -0.104653528327E+04   -0.10465E+04   -0.11826E+01 10800   0.245E+01    0.306E+01
DAV:   2    -0.104654605087E+04   -0.10768E-01   -0.27868E+00 11952   0.698E+00    0.255E+01
DAV:   3    -0.104636892996E+04    0.17712E+00   -0.83275E-01 13236   0.758E+00    0.131E+01
DAV:   4    -0.104638405769E+04   -0.15128E-01   -0.51932E-01 11748   0.343E+00    0.181E+00
DAV:   5    -0.104637436082E+04    0.96969E-02   -0.13481E-01 14112   0.156E+00    0.264E+00
DAV:   6    -0.104637554360E+04   -0.11828E-02   -0.26109E-02 14064   0.103E+00    0.206E+00
DAV:   7    -0.104637466327E+04    0.88033E-03   -0.10495E-02 14004   0.562E-01    0.957E-01
DAV:   8    -0.104637354427E+04    0.11190E-02   -0.30479E-03 12672   0.407E-01    0.364E-01
DAV:   9    -0.104637305383E+04    0.49044E-03   -0.19340E-03 12180   0.155E-01    0.657E-01
DAV:  10    -0.104637301150E+04    0.42326E-04   -0.71464E-04 13332   0.848E-02    0.249E-01
DAV:  11    -0.104637300421E+04    0.72909E-05   -0.23277E-04 11676   0.498E-02    0.359E-01
DAV:  12    -0.104637300821E+04   -0.39965E-05   -0.22693E-05  5880   0.367E-02
   1 F= -.10463730E+04 E0= -.10463730E+04  d E =-.112548E-39

S27, as DFT relaxed it:
P1; a 6.717, b 13.157, c 19.652, α 105.2, β 90.5, γ 90.1
Rb 0.699 0.705 0.692
Rb 0.261 0.290 0.787
Rb 0.068 0.304 0.526
Rb 0.444 0.690 0.970
Rb 0.748 0.701 0.199
Rb 0.247 0.289 0.282
Rb 0.076 0.307 0.030
Rb 0.456 0.701 0.481
Mg 0.124 0.937 0.651
Mg 0.621 0.035 0.844
Mg 0.646 0.048 0.596
Mg 0.139 0.947 0.901
Mg 0.130 0.929 0.149
Mg 0.624 0.042 0.342
Mg 0.648 0.036 0.094
Mg 0.141 0.953 0.402
Au 0.630 0.359 0.944
Au 0.795 0.497 0.863
Au 0.038 0.624 0.798
Au 0.752 0.373 0.668
Au 0.622 0.364 0.441
Au 0.776 0.513 0.362
Au 0.216 0.642 0.328
Au 0.737 0.350 0.162
Br 0.230 0.747 0.641
Br 0.758 0.228 0.841
Br 0.491 0.244 0.620
Br 0.982 0.764 0.904
Br 0.054 0.483 0.687
Br 0.509 0.528 0.794
Br 0.095 0.482 0.931
Br 0.503 0.485 0.547
Br 0.946 0.943 0.780
Br 0.455 0.030 0.714
Br 0.814 0.050 0.966
Br 0.307 0.962 0.531
Br 0.971 0.128 0.660
Br 0.459 0.853 0.841
Br 0.798 0.862 0.579
Br 0.302 0.129 0.904
Br 0.251 0.745 0.146
Br 0.754 0.236 0.338
Br 0.475 0.225 0.111
Br 0.967 0.766 0.391
Br 0.018 0.468 0.198
Br 0.501 0.528 0.282
Br 0.068 0.494 0.433
Br 0.520 0.484 0.050
Br 0.953 0.953 0.281
Br 0.457 0.029 0.214
Br 0.815 0.059 0.467
Br 0.311 0.950 0.030
Br 0.972 0.119 0.156
Br 0.468 0.862 0.345
Br 0.798 0.852 0.082
Br 0.306 0.135 0.404
Rb has 6 to 9 Br at 3.25–4.05 Å; Mg has 6 Br at 2.55–2.82 Å; Au has 2 Br at 2.41–2.47 Å.

The relaxation of S27 on the coarser k-mesh, printed by the script:
step    energy/eV  volume/Å³  force/(eV/Å)  pressure/GPa  cycles
   1  -1046.26559   1661.164        0.2545         0.545      12
   2  -1046.25932   1694.601        0.2509         0.148      31
   3  -1046.33245   1675.549         0.019         0.012      29

VASP's OSZICAR for S27, on the final 4×2×2 k-mesh:
       N       E                     dE             d eps       ncg     rms          rms(c)
DAV:   1    -0.104652325409E+04   -0.10465E+04   -0.12046E+01 10740   0.240E+01    0.263E+01
DAV:   2    -0.104651526132E+04    0.79928E-02   -0.22655E+00 11556   0.600E+00    0.213E+01
DAV:   3    -0.104636680904E+04    0.14845E+00   -0.62384E-01 13740   0.561E+00    0.322E+00
DAV:   4    -0.104638840255E+04   -0.21594E-01   -0.38096E-01 11916   0.208E+00    0.184E+00
DAV:   5    -0.104637900639E+04    0.93962E-02   -0.90155E-02 13800   0.131E+00    0.155E+00
DAV:   6    -0.104637969769E+04   -0.69130E-03   -0.18681E-02 13704   0.787E-01    0.127E+00
DAV:   7    -0.104637951932E+04    0.17837E-03   -0.55481E-03 14100   0.273E-01    0.119E+00
DAV:   8    -0.104637846997E+04    0.10493E-02   -0.41449E-03 12276   0.460E-01    0.274E-01
DAV:   9    -0.104637808097E+04    0.38900E-03   -0.94344E-04 12708   0.272E-01    0.332E-01
DAV:  10    -0.104637810016E+04   -0.19191E-04   -0.93797E-04 13272   0.145E-01    0.116E-01
DAV:  11    -0.104637808275E+04    0.17409E-04   -0.27399E-04 11736   0.827E-02    0.132E-01
DAV:  12    -0.104637806759E+04    0.15154E-04   -0.40881E-05  6744   0.596E-02
   1 F= -.10463781E+04 E0= -.10463781E+04  d E =-.119079E-24

S28, as DFT relaxed it:
P1; a 9.861, b 13.113, c 13.510, α 88.0, β 89.8, γ 74.7
Rb 0.572 0.705 0.631
Rb 0.097 0.706 0.497
Rb 0.932 0.307 0.741
Rb 0.386 0.320 0.356
Rb 0.555 0.716 0.149
Rb 0.073 0.695 0.064
Rb 0.908 0.307 0.232
Rb 0.477 0.312 0.912
Mg 0.297 0.061 0.551
Mg 0.693 0.950 0.811
Mg 0.195 0.952 0.818
Mg 0.813 0.047 0.560
Mg 0.293 0.062 0.051
Mg 0.683 0.972 0.303
Mg 0.195 0.953 0.313
Mg 0.807 0.061 0.060
Au 0.479 0.229 0.661
Au 0.891 0.632 0.842
Au 0.733 0.495 0.929
Au 0.599 0.374 0.545
Au 0.335 0.641 0.886
Au 0.879 0.645 0.325
Au 0.745 0.508 0.439
Au 0.138 0.389 0.979
Br 0.239 0.267 0.600
Br 0.676 0.767 0.880
Br 0.232 0.758 0.746
Br 0.814 0.240 0.985
Br 0.381 0.511 0.567
Br 0.614 0.475 0.776
Br 0.894 0.530 0.578
Br 0.107 0.492 0.821
Br 0.564 0.051 0.968
Br 0.435 0.970 0.719
Br 0.937 0.944 0.902
Br 0.066 0.043 0.651
Br 0.317 0.874 0.984
Br 0.707 0.142 0.736
Br 0.186 0.141 0.882
Br 0.817 0.868 0.649
Br 0.251 0.266 0.115
Br 0.677 0.782 0.381
Br 0.224 0.765 0.262
Br 0.813 0.240 0.498
Br 0.406 0.537 0.039
Br 0.599 0.488 0.299
Br 0.854 0.524 0.078
Br 0.090 0.512 0.282
Br 0.560 0.064 0.470
Br 0.425 0.982 0.219
Br 0.927 0.960 0.399
Br 0.061 0.050 0.149
Br 0.321 0.876 0.483
Br 0.668 0.156 0.219
Br 0.168 0.142 0.386
Br 0.805 0.879 0.149
Rb has 7 to 9 Br at 3.30–3.97 Å; Mg has 6 Br at 2.52–2.87 Å; Au has 2 Br at 2.42–2.46 Å.

The relaxation of S28 on the coarser k-mesh, printed by the script:
step    energy/eV  volume/Å³  force/(eV/Å)  pressure/GPa  cycles
   1  -1046.29288   1669.252        0.2452         0.544      12
   2   -1046.2874   1702.852        0.2384         0.167      35
   3  -1046.36201   1684.053        0.0307        -0.008      27

VASP's OSZICAR for S28, on the final 3×2×2 k-mesh:
       N       E                     dE             d eps       ncg     rms          rms(c)
DAV:   1    -0.104651129490E+04   -0.10465E+04   -0.10819E+01  7185   0.210E+01    0.169E+01
DAV:   2    -0.104657921070E+04   -0.67916E-01   -0.29616E+00  7695   0.650E+00    0.147E+01
DAV:   3    -0.104645029274E+04    0.12892E+00   -0.33921E-01  9510   0.312E+00    0.748E+00
DAV:   4    -0.104640536251E+04    0.44930E-01   -0.29050E-01  8925   0.223E+00    0.965E-01
DAV:   5    -0.104640855196E+04   -0.31894E-02   -0.10736E-01  7905   0.106E+00    0.771E-01
DAV:   6    -0.104640426445E+04    0.42875E-02   -0.13335E-02  9075   0.421E-01    0.478E-01
DAV:   7    -0.104640300848E+04    0.12560E-02   -0.35375E-03  9465   0.299E-01    0.439E-01
DAV:   8    -0.104640249220E+04    0.51628E-03   -0.13954E-03  9255   0.183E-01    0.256E-01
DAV:   9    -0.104640209201E+04    0.40019E-03   -0.76728E-04  7620   0.176E-01    0.102E-01
DAV:  10    -0.104640212780E+04   -0.35788E-04   -0.42516E-04  8610   0.618E-02    0.651E-02
DAV:  11    -0.104640211896E+04    0.88372E-05   -0.31408E-05  4605   0.420E-02
   1 F= -.10464021E+04 E0= -.10464021E+04  d E =-.208469E-83

S29, as DFT relaxed it:
P1; a 9.844, b 13.131, c 13.412, α 90.7, β 90.5, γ 105.2
Rb 0.580 0.303 0.057
Rb 0.408 0.706 0.281
Rb 0.930 0.689 0.382
Rb 0.039 0.304 0.201
Rb 0.593 0.290 0.566
Rb 0.412 0.711 0.798
Rb 0.912 0.701 0.879
Rb 0.018 0.301 0.694
Mg 0.677 0.066 0.355
Mg 0.294 0.963 0.109
Mg 0.792 0.958 0.098
Mg 0.175 0.047 0.351
Mg 0.681 0.067 0.860
Mg 0.292 0.959 0.609
Mg 0.786 0.953 0.595
Mg 0.176 0.050 0.851
Au 0.093 0.636 0.101
Au 0.260 0.495 0.536
Au 0.380 0.372 0.399
Au 0.657 0.638 0.054
Au 0.093 0.636 0.604
Au 0.242 0.495 0.001
Au 0.321 0.369 0.826
Au 0.638 0.631 0.530
Br 0.694 0.254 0.302
Br 0.296 0.769 0.037
Br 0.753 0.767 0.184
Br 0.171 0.232 0.434
Br 0.593 0.518 0.380
Br 0.368 0.465 0.151
Br 0.128 0.511 0.384
Br 0.889 0.512 0.166
Br 0.416 0.052 0.447
Br 0.550 0.968 0.191
Br 0.047 0.947 0.014
Br 0.918 0.043 0.267
Br 0.658 0.874 0.432
Br 0.296 0.143 0.194
Br 0.816 0.144 0.025
Br 0.173 0.866 0.267
Br 0.693 0.254 0.803
Br 0.304 0.765 0.544
Br 0.732 0.755 0.666
Br 0.189 0.234 0.940
Br 0.597 0.525 0.907
Br 0.417 0.472 0.675
Br 0.107 0.524 0.855
Br 0.872 0.513 0.645
Br 0.419 0.051 0.946
Br 0.551 0.970 0.693
Br 0.044 0.940 0.513
Br 0.916 0.040 0.765
Br 0.667 0.875 0.935
Br 0.291 0.141 0.689
Br 0.817 0.139 0.521
Br 0.171 0.867 0.768
Rb has 6 to 9 Br at 3.27–4.02 Å; Mg has 6 Br at 2.54–2.83 Å; Au has 2 Br at 2.41–2.50 Å.

The relaxation of S29 on the coarser k-mesh, printed by the script:
step    energy/eV  volume/Å³  force/(eV/Å)  pressure/GPa  cycles
   1  -1046.25718   1659.569         0.278         0.551      13
   2  -1046.24715   1692.974        0.2791         0.168      19
   3  -1046.33051   1670.916        0.0697         0.112      28
   4  -1046.33594   1672.484        0.0303        -0.001      31

VASP's OSZICAR for S29, on the final 3×2×2 k-mesh:
       N       E                     dE             d eps       ncg     rms          rms(c)
DAV:   1    -0.104642162364E+04   -0.10464E+04   -0.10833E+01  6735   0.187E+01    0.178E+01
DAV:   2    -0.104647851012E+04   -0.56886E-01   -0.19853E+00  8070   0.501E+00    0.148E+01
DAV:   3    -0.104637263056E+04    0.10588E+00   -0.35729E-01  8940   0.350E+00    0.292E+00
DAV:   4    -0.104638742255E+04   -0.14792E-01   -0.24047E-01  7845   0.123E+00    0.113E+00
DAV:   5    -0.104638142425E+04    0.59983E-02   -0.50454E-02  9210   0.114E+00    0.204E+00
DAV:   6    -0.104638151139E+04   -0.87144E-04   -0.89099E-03  9210   0.592E-01    0.125E+00
DAV:   7    -0.104638063422E+04    0.87717E-03   -0.36818E-03  9390   0.355E-01    0.308E-01
DAV:   8    -0.104638000839E+04    0.62583E-03   -0.13756E-03  7920   0.274E-01    0.142E-01
DAV:   9    -0.104637995418E+04    0.54208E-04   -0.86146E-04  9360   0.110E-01    0.133E-01
DAV:  10    -0.104637993496E+04    0.19218E-04   -0.54366E-05  5190   0.542E-02    0.125E-01
DAV:  11    -0.104637991861E+04    0.16348E-04   -0.97291E-05  6360   0.438E-02
   1 F= -.10463799E+04 E0= -.10463799E+04  d E =-.342292E-25

S30, as DFT relaxed it:
P1; a 9.765, b 13.684, c 14.294, α 64.9, β 77.1, γ 90.0
Rb 0.660 0.166 0.298
Rb 0.823 0.695 0.716
Rb 0.317 0.790 0.717
Rb 0.186 0.285 0.306
Rb 0.674 0.687 0.307
Rb 0.797 0.201 0.711
Rb 0.325 0.312 0.696
Rb 0.210 0.809 0.298
Mg 0.558 0.091 0.065
Mg 0.943 0.896 0.958
Mg 0.448 0.884 0.954
Mg 0.064 0.090 0.048
Mg 0.557 0.598 0.060
Mg 0.941 0.390 0.965
Mg 0.445 0.383 0.959
Mg 0.057 0.588 0.058
Au 0.920 0.027 0.605
Au 0.242 0.007 0.506
Au 0.879 0.967 0.388
Au 0.606 0.983 0.632
Au 0.928 0.525 0.606
Au 0.391 0.502 0.378
Au 0.073 0.469 0.401
Au 0.610 0.489 0.634
Br 0.544 0.945 0.251
Br 0.970 0.889 0.767
Br 0.473 0.047 0.759
Br 0.081 0.071 0.244
Br 0.854 0.178 0.462
Br 0.659 0.881 0.524
Br 0.129 0.840 0.526
Br 0.387 0.158 0.489
Br 0.824 0.185 0.053
Br 0.691 0.977 0.958
Br 0.185 0.798 0.957
Br 0.322 0.010 0.040
Br 0.566 0.759 0.871
Br 0.933 0.390 0.152
Br 0.431 0.221 0.143
Br 0.065 0.586 0.872
Br 0.528 0.437 0.254
Br 0.964 0.385 0.772
Br 0.481 0.551 0.763
Br 0.040 0.612 0.237
Br 0.887 0.689 0.462
Br 0.679 0.406 0.513
Br 0.108 0.308 0.549
Br 0.318 0.589 0.496
Br 0.817 0.687 0.052
Br 0.685 0.473 0.969
Br 0.187 0.299 0.959
Br 0.315 0.508 0.050
Br 0.564 0.259 0.877
Br 0.939 0.895 0.142
Br 0.438 0.725 0.139
Br 0.071 0.093 0.862
Rb has 7 to 9 Br at 3.26–3.86 Å; Mg has 6 Br at 2.54–2.83 Å; Au has 2 Br at 2.40–2.47 Å.

The relaxation of S30 on the coarser k-mesh, printed by the script:
step    energy/eV  volume/Å³  force/(eV/Å)  pressure/GPa  cycles
   1  -1046.15828   1662.829        0.2536         0.547      14
   2  -1046.14819     1696.3        0.2491         0.146      18
   3   -1046.2312   1677.325        0.0691        -0.016      28
   4  -1046.23457   1676.491        0.0331         0.006      24

VASP's OSZICAR for S30, on the final 3×2×2 k-mesh:
       N       E                     dE             d eps       ncg     rms          rms(c)
DAV:   1    -0.104633867465E+04   -0.10463E+04   -0.10620E+01  6975   0.209E+01    0.179E+01
DAV:   2    -0.104640238390E+04   -0.63709E-01   -0.23059E+00  7815   0.471E+00    0.149E+01
DAV:   3    -0.104627833651E+04    0.12405E+00   -0.34925E-01  9195   0.373E+00    0.205E+00
DAV:   4    -0.104628862402E+04   -0.10288E-01   -0.30005E-01  8115   0.139E+00    0.119E+00
DAV:   5    -0.104628116111E+04    0.74629E-02   -0.52560E-02  9420   0.110E+00    0.202E+00
DAV:   6    -0.104627895877E+04    0.22023E-02   -0.84661E-03  9255   0.568E-01    0.547E-01
DAV:   7    -0.104627815829E+04    0.80048E-03   -0.42209E-03  9225   0.230E-01    0.707E-01
DAV:   8    -0.104627711564E+04    0.10427E-02   -0.20823E-03  7755   0.177E-01    0.863E-02
DAV:   9    -0.104627714701E+04   -0.31370E-04   -0.83058E-04  9180   0.110E-01    0.123E-01
DAV:  10    -0.104627713956E+04    0.74529E-05   -0.77769E-05  5520   0.437E-02
   1 F= -.10462771E+04 E0= -.10462771E+04  d E =-.243930E-59

RbAuBr3, as DFT relaxed it:
C2/m; a 12.746, b 7.333, c 8.046, α 90.0, β 120.2, γ 90.0
Rb 4i 0.734 0.000 0.232
Au 2a 0.000 0.000 0.000
Au 2d 0.000 0.500 0.500
Br 8j 0.532 0.262 0.810
Br 4i 0.779 0.500 0.349
Rb has 9 Br at 3.46–3.76 Å; Au has 2 or 4 Br at 2.44–2.49 Å.

The relaxation of RbAuBr3 on the coarser k-mesh, printed by the script:
step   energy/eV  volume/Å³  force/(eV/Å)  pressure/GPa  cycles
   1  -218.59994    338.903          0.12        -0.787      10
   2  -218.61955    332.163        0.1219        -0.498      17
   3   -218.6334    324.928        0.0095         0.026      17

VASP's OSZICAR for RbAuBr3, on the final 4×4×4 k-mesh:
       N       E                     dE             d eps       ncg     rms          rms(c)
DAV:   1    -0.218722719120E+03   -0.21872E+03   -0.28410E+00  4872   0.248E+01    0.190E+01
DAV:   2    -0.218625931663E+03    0.96787E-01   -0.36372E-01  5520   0.130E+01    0.121E+01
DAV:   3    -0.218634710252E+03   -0.87786E-02   -0.15415E-01  5024   0.223E+00    0.109E+00
DAV:   4    -0.218634208598E+03    0.50165E-03   -0.14293E-02  5848   0.144E+00    0.775E-01
DAV:   5    -0.218634649549E+03   -0.44095E-03   -0.40001E-03  5600   0.579E-01    0.667E-01
DAV:   6    -0.218634635445E+03    0.14105E-04   -0.60514E-04  5848   0.213E-01    0.105E-01
DAV:   7    -0.218634624477E+03    0.10967E-04   -0.20460E-04  5848   0.201E-01    0.144E-01
DAV:   8    -0.218634630777E+03   -0.62997E-05   -0.50589E-05  4632   0.883E-02    0.122E-01
DAV:   9    -0.218634629840E+03    0.93670E-06   -0.42593E-06  2544   0.535E-02
   1 F= -.21863463E+03 E0= -.21863463E+03  d E =-.769894E-13

MgBr2, as DFT relaxed it:
P-3m1; a 3.825, b 3.825, c 6.273, α 90.0, β 90.0, γ 120.0
Mg 1a 0.000 0.000 0.000
Br 2d 0.333 0.667 0.239
Mg has 6 Br at 2.67 Å.

The relaxation of MgBr2 on the coarser k-mesh, printed by the script:
step  energy/eV  volume/Å³  force/(eV/Å)  pressure/GPa  cycles
   1  -35.29118     83.759        0.0008        -0.662       9
   2  -35.29744      82.09        0.0075        -0.438       7
   3  -35.29924     77.807        0.0164         0.276       9
   4  -35.30176     79.782        0.0007        -0.032       9
   5  -35.30188     79.479        0.0012         0.013       7

VASP's OSZICAR for MgBr2, on the final 7×7×4 k-mesh:
       N       E                     dE             d eps       ncg     rms          rms(c)
DAV:   1    -0.353129995439E+02   -0.35313E+02   -0.69893E-01  1824   0.260E+00    0.374E-01
DAV:   2    -0.353052838221E+02    0.77157E-02   -0.25569E-02  2496   0.482E-01    0.185E-01
DAV:   3    -0.353037919182E+02    0.14919E-02   -0.96862E-03  2192   0.238E-01    0.730E-02
DAV:   4    -0.353038008765E+02   -0.89583E-05   -0.43559E-04  2336   0.749E-02    0.227E-02
DAV:   5    -0.353037928579E+02    0.80186E-05   -0.75857E-05  2400   0.282E-02    0.502E-03
DAV:   6    -0.353037932843E+02   -0.42644E-06   -0.30646E-06  2224   0.547E-03
   1 F= -.35303793E+02 E0= -.35303793E+02  d E =-.729099E-13
